# The insertion of one atom for F1-1: Mg5Zn4O2F14

Its self-consistent runs, the preliminary ones and those for corrections included. Energies and band edges depend on the cutoff and k-points, and different programs and functionals share no zero
| Program | Functional | Cutoff (eV) | Cell | Å³/atom | k-points | Energy (eV) | Pressure (GPa) | Largest force (eV/Å) |
| --- | --- | --- | --- | --- | --- | --- | --- | --- |
| VASP | r2scan+rvv10 | 600 | Mg5Zn4O2F14H1 | 10.977 | 11 | −186.88866 | 0.529 | 0.9386 |
| VASP | r2scan+rvv10 (spin) | 600 | Mg5Zn4O2F14H1 | 10.977 | 11 | −186.88867 | 0.551 | 0.9415 |
| VASP | r2scan+rvv10 (spin) | 600 | Mg5Zn4O2F14H1 | 10.977 | 11 | −186.88867 | 0.548 | 0.9398 |
| VASP | r2scan+rvv10 | 600 | Mg5Zn4O2F14H1 | 10.860 | 11 | −187.06640 | 0.012 | 0.0280 |
| VASP | r2scan+rvv10 | 600 | Mg5Zn4O2F14H1 | 10.886 | 11 | −186.77146 | 0.525 | 0.5078 |
| VASP | r2scan+rvv10 (spin) | 600 | Mg5Zn4O2F14H1 | 10.886 | 11 | −186.77147 | 0.545 | 0.5066 |
| VASP | r2scan+rvv10 (spin) | 600 | Mg5Zn4O2F14H1 | 10.886 | 11 | −186.77147 | 0.515 | 0.5071 |
| VASP | r2scan+rvv10 | 600 | Mg5Zn4O2F14H1 | 10.925 | 11 | −187.43605 | −0.053 | 0.0237 |
| VASP | r2scan+rvv10 | 600 | Mg5Zn4O2F14H1 | 10.913 | 11 | −187.43473 | 0.063 | 0.0111 |
| VASP | r2scan+rvv10 | 600 | Mg5Zn4O2F14H1 | 10.913 | 41 | −187.40905 | 0.037 | 0.0918 |
| VASP | r2scan+rvv10 | 600 | Mg5Zn4O2F14 | 11.142 | 9 | −184.93730 | −0.096 | 0.0096 |
| VASP | r2scan+rvv10 | 600 | Mg5Zn4O2F14 | 11.142 | 25 | −184.93959 | 0.007 | 0.0084 |
| VASP | r2scan+rvv10 | 600 | Mg5Zn4O2F14 | 11.136 | 11 | −184.94251 | 0.062 | 0.0107 |
| VASP | r2scan+rvv10 | 600 | Mg5Zn4O2F14 | 11.136 | 41 | −184.93951 | 0.060 | 0.0111 |
